# More states and competing phases in DFT: Al3Co2Cu9B2P2Cl36

DFT here is VASP in r²SCAN+rVV10.

Cu2PCl5, as DFT relaxed it:
P1; a 6.116, b 10.003, c 13.088, α 75.3, β 85.3, γ 86.3
Cu 0.503 0.649 0.329
Cu 0.425 0.623 0.641
Cu 0.506 0.283 0.542
Cu 0.044 0.484 0.421
Cu 0.095 0.114 0.463
Cu 0.969 0.369 0.677
Cu 0.963 0.710 0.492
Cu 0.485 0.915 0.519
P 0.469 0.712 0.162
P 0.850 0.233 0.821
P 0.199 0.151 0.298
P 0.283 0.686 0.777
Cl 0.342 0.394 0.666
Cl 0.880 0.293 0.526
Cl 0.659 0.318 0.926
Cl 0.181 0.736 0.090
Cl 0.632 0.561 0.102
Cl 0.080 0.122 0.917
Cl 0.153 0.529 0.894
Cl 0.626 0.885 0.078
Cl 0.810 0.590 0.648
Cl 0.875 0.676 0.335
Cl 0.854 0.936 0.503
Cl 0.352 0.743 0.468
Cl 0.045 0.837 0.776
Cl 0.529 0.143 0.259
Cl 0.098 0.005 0.230
Cl 0.518 0.751 0.852
Cl 0.658 0.082 0.806
Cl 0.094 0.328 0.194
Cl 0.339 0.078 0.593
Cl 0.397 0.424 0.384
Cu has 3 or 4 Cl at 2.20–2.43 Å; P has 3 Cl at 2.02–2.05 Å; Cu–P contacts of 2.13–2.14 Å.

The relaxation of Cu2PCl5 on the coarser k-mesh, printed by the script:
step   energy/eV  volume/Å³  force/(eV/Å)  pressure/GPa  cycles
   1  -258.52054    788.732        0.6502         -0.36      11
   2  -258.54533    773.058        0.6463         -0.18      14
   3  -258.65101    759.212        0.2473         0.295      14
   4  -258.65951     771.55        0.1542        -0.062      15
   5   -258.6733    770.714        0.0231        -0.105      16
   6  -258.67613    765.124        0.0375        -0.068      14
   7  -258.67294    754.733        0.0617          0.12      16
   8  -258.67722    761.535        0.0216         0.086      16
   9  -258.67746    762.995        0.0164         0.095      15
  10  -258.66749    774.664        0.0834         -0.06      14
  11   -258.6692     775.08         0.036        -0.231      15
  12   -258.6416    761.862        0.2623         0.453      14
  13   -258.6734    771.234        0.0316        -0.064      13

VASP's OSZICAR for Cu2PCl5, on the final 4×3×2 k-mesh:
       N       E                     dE             d eps       ncg     rms          rms(c)
DAV:   1    -0.259022519212E+03   -0.25902E+03   -0.85166E+00  5800   0.136E+01    0.785E+00
DAV:   2    -0.258780591456E+03    0.24193E+00   -0.44971E+00  5976   0.223E+01    0.522E+00
DAV:   3    -0.258659244123E+03    0.12135E+00   -0.10039E+00  6024   0.112E+01    0.237E+00
DAV:   4    -0.258669153601E+03   -0.99095E-02   -0.21869E-01  6992   0.406E+00    0.151E+00
DAV:   5    -0.258672538391E+03   -0.33848E-02   -0.41910E-02  6928   0.167E+00    0.554E-01
DAV:   6    -0.258672237519E+03    0.30087E-03   -0.17480E-02  5992   0.138E+00    0.377E-01
DAV:   7    -0.258672286293E+03   -0.48774E-04   -0.67917E-03  6448   0.643E-01    0.160E-01
DAV:   8    -0.258672329705E+03   -0.43413E-04   -0.19469E-03  7624   0.336E-01    0.860E-02
DAV:   9    -0.258672360892E+03   -0.31187E-04   -0.45952E-04  6736   0.144E-01    0.481E-02
DAV:  10    -0.258672360987E+03   -0.94042E-07   -0.73427E-05  4352   0.932E-02
   1 F= -.25867236E+03 E0= -.25867236E+03  d E =-.163940E-16

Cu3Cl4, as DFT relaxed it:
I-42m; a 5.209, b 5.209, c 10.479, α 90.0, β 90.0, γ 90.0
Cu 2a 0.000 0.000 0.000
Cu 4d 0.000 0.500 0.750
Cl 8i 0.244 0.244 0.622
Cu has 4 Cl at 2.28 Å.

The relaxation of Cu3Cl4 on the coarser k-mesh, printed by the script:
step  energy/eV  volume/Å³  force/(eV/Å)  pressure/GPa  cycles
   1  -59.60208    145.885        0.0468        -0.556      19
   2  -59.61269    142.987        0.0317         0.035      12
   3  -59.61423    142.147        0.0055        -0.006      13

VASP's OSZICAR for Cu3Cl4, on the final 7×7×7 k-mesh:
       N       E                     dE             d eps       ncg     rms          rms(c)
DAV:   1     0.547814807611E+03    0.54781E+03   -0.31151E+04  7592   0.151E+03
DAV:   2    -0.229587464336E+02   -0.57077E+03   -0.52139E+03  8216   0.401E+02
DAV:   3    -0.736217462643E+02   -0.50663E+02   -0.48963E+02  8852   0.132E+02
DAV:   4    -0.776076645266E+02   -0.39859E+01   -0.39580E+01 11200   0.425E+01
DAV:   5    -0.777157666869E+02   -0.10810E+00   -0.10785E+00  9136   0.679E+00
DAV:   6    -0.777241011187E+02   -0.83344E-02   -0.83315E-02 12396   0.174E+00    0.131E+01
DAV:   7    -0.598502432738E+02    0.17874E+02   -0.25328E+01  9208   0.590E+01    0.162E+01
DAV:   8    -0.597623114474E+02    0.87932E-01   -0.15339E+00  9828   0.120E+01    0.122E+01
DAV:   9    -0.596640405645E+02    0.98271E-01   -0.13481E+00  9664   0.149E+01    0.259E+00
DAV:  10    -0.596365649907E+02    0.27476E-01   -0.10147E-01 12488   0.446E+00    0.156E+00
DAV:  11    -0.596293947800E+02    0.71702E-02   -0.61723E-02 12396   0.295E+00    0.823E-01
DAV:  12    -0.596293211924E+02    0.73588E-04   -0.82521E-03 11192   0.115E+00    0.572E-01
DAV:  13    -0.596269414438E+02    0.23797E-02   -0.98818E-03  8916   0.802E-01    0.125E-01
DAV:  14    -0.596269899750E+02   -0.48531E-04   -0.17621E-03  9960   0.318E-01    0.986E-02
DAV:  15    -0.596269676353E+02    0.22340E-04   -0.12999E-04 11008   0.129E-01    0.703E-02
DAV:  16    -0.596270118627E+02   -0.44227E-04   -0.81723E-05  8412   0.841E-02    0.270E-02
DAV:  17    -0.596270301316E+02   -0.18269E-04   -0.19354E-05  8536   0.408E-02    0.139E-02
DAV:  18    -0.596270301150E+02    0.16684E-07   -0.33846E-06  5684   0.196E-02
   1 F= -.59627030E+02 E0= -.59612773E+02  d E =-.285133E-01  mag=     0.9341

AlCl3, as DFT relaxed it:
C2/m; a 5.918, b 10.242, c 6.110, α 90.0, β 108.5, γ 90.0
Al 4g 0.500 0.667 0.000
Cl 4i 0.783 0.000 0.770
Cl 8j 0.752 0.178 0.228
Al has 6 Cl at 2.32 Å.

The relaxation of AlCl3 on the coarser k-mesh, printed by the script:
step  energy/eV  volume/Å³  force/(eV/Å)  pressure/GPa  cycles
   1  -62.47489    187.398        0.0338        -0.954      10
   2    -62.493    183.665        0.0325          -0.7       9
   3  -62.51008    177.562        0.0116        -0.189      10
   4  -62.51147    175.626        0.0035         0.114      10

VASP's OSZICAR for AlCl3, on the final 5×5×4 k-mesh:
       N       E                     dE             d eps       ncg     rms          rms(c)
DAV:   1    -0.625179380063E+02   -0.62518E+02   -0.14552E+00  2808   0.739E+00    0.257E+00
DAV:   2    -0.625124421788E+02    0.54958E-02   -0.58901E-02  3200   0.120E+00    0.185E+00
DAV:   3    -0.625120377338E+02    0.40444E-03   -0.18798E-02  3304   0.656E-01    0.583E-01
DAV:   4    -0.625115977353E+02    0.44000E-03   -0.20448E-03  3448   0.227E-01    0.169E-01
DAV:   5    -0.625115905175E+02    0.72178E-05   -0.30837E-04  3352   0.726E-02    0.789E-02
DAV:   6    -0.625115861120E+02    0.44056E-05   -0.27962E-05  3288   0.263E-02    0.275E-02
DAV:   7    -0.625115833101E+02    0.28018E-05   -0.36016E-06  2240   0.879E-03    0.462E-03
DAV:   8    -0.625115842032E+02   -0.89308E-06   -0.57979E-07  2088   0.428E-03
   1 F= -.62511584E+02 E0= -.62511584E+02  d E =-.597712E-14

CoP3, as DFT relaxed it:
Im-3; a 7.672, b 7.672, c 7.672, α 90.0, β 90.0, γ 90.0
Co 8c 0.250 0.250 0.750
P 24g 0.152 0.354 0.500
Co has 6 neighbours at 2.21 Å; P has 4 neighbours at 2.21–2.33 Å.

The relaxation of CoP3 on the coarser k-mesh, printed by the script:
step   energy/eV  volume/Å³  force/(eV/Å)  pressure/GPa  cycles
   1  -170.50195    226.769        0.0637        -0.604      10
   2  -170.50369    225.825        0.0028        -0.029      13

VASP's OSZICAR for CoP3, on the final 6×6×6 k-mesh:
       N       E                     dE             d eps       ncg     rms          rms(c)
DAV:   1    -0.170450866748E+03   -0.17045E+03   -0.40432E+00  6136   0.252E+01    0.262E+00
DAV:   2    -0.170484929434E+03   -0.34063E-01   -0.36580E-01  6224   0.635E+00    0.257E+00
DAV:   3    -0.170501696335E+03   -0.16767E-01   -0.89536E-02  5544   0.711E+00    0.200E+00
DAV:   4    -0.170510443653E+03   -0.87473E-02   -0.41317E-02  5944   0.866E+00    0.984E-01
DAV:   5    -0.170502826509E+03    0.76171E-02   -0.12928E-02  5656   0.496E+00    0.169E-01
DAV:   6    -0.170503233551E+03   -0.40704E-03   -0.37139E-03  6328   0.715E-01    0.127E-01
DAV:   7    -0.170503234631E+03   -0.10798E-05   -0.28089E-04  5856   0.197E-01    0.929E-02
DAV:   8    -0.170503201334E+03    0.33297E-04   -0.18982E-05  3656   0.110E-01    0.219E-02
DAV:   9    -0.170503193228E+03    0.81054E-05   -0.36869E-06  2864   0.102E-01    0.101E-02
DAV:  10    -0.170503194321E+03   -0.10927E-05   -0.14568E-05  3440   0.464E-02
   1 F= -.17050319E+03 E0= -.17050247E+03  d E =-.145813E-02

Cu3PCl7, as DFT relaxed it:
P-1; a 6.006, b 6.897, c 13.569, α 97.4, β 97.2, γ 110.5
Cu 2i 0.385 0.287 0.093
Cu 2i 0.106 0.682 0.118
Cu 2i 0.803 0.100 0.172
P 2i 0.057 0.768 0.671
Cl 2i 0.904 0.514 0.365
Cl 2i 0.742 0.057 0.419
Cl 2i 0.282 0.294 0.404
Cl 2i 0.380 0.020 0.179
Cl 2i 0.647 0.453 0.803
Cl 2i 0.791 0.346 0.067
Cl 2i 0.816 0.822 0.070
Cu has 3 to 5 Cl at 2.21–2.65 Å; P has 3 Cl at 2.03–2.04 Å; Cu–P contacts of 2.15 Å.

The relaxation of Cu3PCl7 on the coarser k-mesh, printed by the script:
step   energy/eV  volume/Å³  force/(eV/Å)  pressure/GPa  cycles
   1  -178.13344    516.537        0.5108          0.06      24
   2  -178.12227     526.93         0.512        -0.259      17
   3  -178.20246    514.593        0.0583         0.138      17
   4  -178.20272    513.849         0.036        -0.011      13
   5  -178.20422    513.254         0.018         0.012      14

VASP's OSZICAR for Cu3PCl7, on the final 4×4×2 k-mesh:
       N       E                     dE             d eps       ncg     rms          rms(c)
DAV:   1     0.157211557364E+04    0.15721E+04   -0.83651E+04  9120   0.159E+03
DAV:   2    -0.123548684235E+02   -0.15845E+04   -0.14775E+04 12688   0.419E+02
DAV:   3    -0.208357868544E+03   -0.19600E+03   -0.18880E+03 12216   0.156E+02
DAV:   4    -0.227887640291E+03   -0.19530E+02   -0.19372E+02 15124   0.592E+01
DAV:   5    -0.228420108276E+03   -0.53247E+00   -0.53013E+00 12152   0.984E+00
DAV:   6    -0.228478241482E+03   -0.58133E-01   -0.58093E-01 17210   0.273E+00    0.248E+01
DAV:   7    -0.178661999423E+03    0.49816E+02   -0.69379E+01 12716   0.611E+01    0.285E+01
DAV:   8    -0.178732798846E+03   -0.70799E-01   -0.70892E+00 13024   0.209E+01    0.217E+01
DAV:   9    -0.178560690127E+03    0.17211E+00   -0.24889E+00 14504   0.156E+01    0.186E+01
DAV:  10    -0.178206380918E+03    0.35431E+00   -0.29707E+00 12488   0.199E+01    0.800E+00
DAV:  11    -0.178264508923E+03   -0.58128E-01   -0.11441E+00 13264   0.736E+00    0.416E+00
DAV:  12    -0.178209115610E+03    0.55393E-01   -0.48067E-01 16776   0.868E+00    0.306E+00
DAV:  13    -0.178226145392E+03   -0.17030E-01   -0.21590E-01 13536   0.322E+00    0.251E+00
DAV:  14    -0.178208911546E+03    0.17234E-01   -0.12438E-01 12720   0.454E+00    0.647E-01
DAV:  15    -0.178210903709E+03   -0.19922E-02   -0.37626E-02 15096   0.101E+00    0.637E-01
DAV:  16    -0.178209747944E+03    0.11558E-02   -0.10395E-02 13432   0.101E+00    0.252E-01
DAV:  17    -0.178209631273E+03    0.11667E-03   -0.20621E-03 13288   0.470E-01    0.139E-01
DAV:  18    -0.178209515533E+03    0.11574E-03   -0.93612E-04 14040   0.209E-01    0.838E-02
DAV:  19    -0.178209387614E+03    0.12792E-03   -0.44814E-04 14880   0.199E-01    0.428E-02
DAV:  20    -0.178209346115E+03    0.41499E-04   -0.17426E-04 14424   0.778E-02    0.415E-02
DAV:  21    -0.178209307065E+03    0.39050E-04   -0.51763E-05 12520   0.645E-02    0.205E-02
DAV:  22    -0.178209301918E+03    0.51468E-05   -0.85484E-05 13008   0.417E-02    0.199E-02
DAV:  23    -0.178209301213E+03    0.70478E-06   -0.16556E-05  7776   0.270E-02
   1 F= -.17820930E+03 E0= -.17820927E+03  d E =-.526106E-04  mag=     1.9999

Cu2PCl7, as DFT relaxed it:
P1; a 5.784, b 6.595, c 13.047, α 97.2, β 90.0, γ 90.0
Cu 0.256 0.603 0.924
Cu 0.756 0.386 0.070
Cu 0.755 0.886 0.070
Cu 0.256 0.104 0.925
P 0.613 0.766 0.592
P 0.113 0.218 0.403
Cl 0.257 0.824 0.806
Cl 0.757 0.166 0.189
Cl 0.251 0.324 0.806
Cl 0.752 0.666 0.189
Cl 0.769 0.024 0.666
Cl 0.269 0.960 0.329
Cl 0.769 0.547 0.667
Cl 0.755 0.106 0.946
Cl 0.269 0.438 0.328
Cl 0.255 0.884 0.049
Cl 0.802 0.731 0.457
Cl 0.755 0.606 0.946
Cl 0.301 0.253 0.538
Cl 0.255 0.384 0.049
Cu has 4 Cl at 2.25–2.31 Å; P has 3 Cl at 2.06 Å.

The relaxation of Cu2PCl7 on the coarser k-mesh, printed by the script:
step   energy/eV  volume/Å³  force/(eV/Å)  pressure/GPa  cycles
   1  -156.34401    498.391        0.2399         0.294      22
   2  -156.34198    488.481         0.248         0.599      14
   3  -156.35802    493.751         0.011         0.086      15

VASP's OSZICAR for Cu2PCl7, on the final 4×4×2 k-mesh:
       N       E                     dE             d eps       ncg     rms          rms(c)
DAV:   1     0.125564871054E+04    0.12556E+04   -0.72063E+04  8160   0.152E+03
DAV:   2    -0.394761435433E+02   -0.12951E+04   -0.12059E+04 11692   0.373E+02
DAV:   3    -0.189314021149E+03   -0.14984E+03   -0.14496E+03 10472   0.133E+02
DAV:   4    -0.202152798933E+03   -0.12839E+02   -0.12760E+02 13120   0.501E+01
DAV:   5    -0.202499995052E+03   -0.34720E+00   -0.34627E+00 11040   0.822E+00
DAV:   6    -0.202531033604E+03   -0.31039E-01   -0.31024E-01 15148   0.215E+00    0.247E+01
DAV:   7    -0.156359585157E+03    0.46171E+02   -0.66356E+01 12072   0.560E+01    0.285E+01
DAV:   8    -0.156646264014E+03   -0.28668E+00   -0.47250E+00 11276   0.982E+00    0.238E+01
DAV:   9    -0.156418507960E+03    0.22776E+00   -0.19086E+00 10384   0.135E+01    0.899E+00
DAV:  10    -0.156327161412E+03    0.91347E-01   -0.59372E-01 14506   0.682E+00    0.322E+00
DAV:  11    -0.156372535745E+03   -0.45374E-01   -0.23416E-01 14538   0.414E+00    0.139E+00
DAV:  12    -0.156360110553E+03    0.12425E-01   -0.60473E-02 12450   0.358E+00    0.921E-01
DAV:  13    -0.156361017147E+03   -0.90659E-03   -0.27212E-02 10832   0.625E-01    0.477E-01
DAV:  14    -0.156360825104E+03    0.19204E-03   -0.38490E-03 14170   0.516E-01    0.210E-01
DAV:  15    -0.156360661245E+03    0.16386E-03   -0.70290E-04 12992   0.197E-01    0.109E-01
DAV:  16    -0.156360328170E+03    0.33307E-03   -0.37034E-04 14570   0.243E-01    0.455E-02
DAV:  17    -0.156360202567E+03    0.12560E-03   -0.51401E-04 12108   0.134E-01    0.421E-02
DAV:  18    -0.156360189890E+03    0.12677E-04   -0.24596E-04 10634   0.602E-02    0.298E-02
DAV:  19    -0.156360160520E+03    0.29370E-04   -0.19010E-05  8350   0.369E-02    0.268E-02
DAV:  20    -0.156360090610E+03    0.69910E-04   -0.15582E-04 11642   0.861E-02    0.190E-02
DAV:  21    -0.156360094405E+03   -0.37945E-05   -0.99749E-05 11292   0.320E-02    0.151E-02
DAV:  22    -0.156360094819E+03   -0.41449E-06   -0.13623E-05  7178   0.148E-02
   1 F= -.15636009E+03 E0= -.15636009E+03  d E =-.304180E-19  mag=     4.0000

CoP2Cl12, as DFT relaxed it:
P1; a 8.739, b 9.119, c 11.644, α 87.5, β 84.9, γ 61.4
Co 0.598 0.519 0.563
Co 0.194 0.327 0.063
P 0.542 0.704 0.046
P 0.857 0.093 0.874
P 0.027 0.753 0.373
P 0.324 0.142 0.546
Cl 0.642 0.698 0.888
Cl 0.487 0.685 0.409
Cl 0.063 0.756 0.536
Cl 0.804 0.754 0.361
Cl 0.213 0.550 0.300
Cl 0.322 0.700 0.039
Cl 0.506 0.906 0.123
Cl 0.704 0.509 0.129
Cl 0.055 0.896 0.799
Cl 0.028 0.950 0.299
Cl 0.058 0.254 0.213
Cl 0.250 0.160 0.908
Cl 0.452 0.275 0.132
Cl 0.635 0.092 0.861
Cl 0.840 0.296 0.801
Cl 0.897 0.089 0.036
Cl 0.490 0.940 0.623
Cl 0.034 0.603 0.025
Cl 0.390 0.592 0.713
Cl 0.714 0.242 0.527
Cl 0.804 0.571 0.632
Cl 0.099 0.146 0.539
Cl 0.417 0.148 0.388
Cl 0.290 0.337 0.630
Co has 4 Cl at 2.26–2.29 Å; P has 4 Cl at 1.95–1.96 Å.

The relaxation of CoP2Cl12 on the coarser k-mesh, printed by the script:
step   energy/eV  volume/Å³  force/(eV/Å)  pressure/GPa  cycles
   1  -226.30956    809.467        0.4196         0.605      23
   2  -226.30205    825.762        0.4145         0.367      15
   3  -226.37964    808.235        0.1192         0.176      16
   4   -226.3834    811.671        0.0604        -0.002      14
   5   -226.3852    811.254        0.0248         0.049      12

VASP's OSZICAR for CoP2Cl12, on the final 3×3×2 k-mesh:
       N       E                     dE             d eps       ncg     rms          rms(c)
DAV:   1     0.188373107109E+04    0.18837E+04   -0.10976E+05 11296   0.173E+03
DAV:   2     0.142052699577E+02   -0.18695E+04   -0.17518E+04 10464   0.580E+02
DAV:   3    -0.288975344876E+03   -0.30318E+03   -0.29908E+03 11680   0.263E+02
DAV:   4    -0.304878134784E+03   -0.15903E+02   -0.15561E+02 10736   0.512E+01
DAV:   5    -0.305798647155E+03   -0.92051E+00   -0.89456E+00 11496   0.167E+01
DAV:   6    -0.305878278817E+03   -0.79632E-01   -0.78014E-01 10072   0.259E+00    0.399E+01
DAV:   7    -0.228611213320E+03    0.77267E+02   -0.96857E+01 11112   0.156E+02    0.296E+01
DAV:   8    -0.227964220266E+03    0.64699E+00   -0.14447E+01 11088   0.909E+01    0.177E+01
DAV:   9    -0.226869680425E+03    0.10945E+01   -0.57764E+00 11128   0.639E+01    0.101E+01
DAV:  10    -0.226153956505E+03    0.71572E+00   -0.50640E+00 10912   0.281E+01    0.518E+00
DAV:  11    -0.226385242989E+03   -0.23129E+00   -0.15528E+00 10808   0.154E+01    0.251E+00
DAV:  12    -0.226388495366E+03   -0.32524E-02   -0.13988E-01 11088   0.367E+00    0.145E+00
DAV:  13    -0.226386482751E+03    0.20126E-02   -0.57638E-02 11368   0.332E+00    0.656E-01
DAV:  14    -0.226388179190E+03   -0.16964E-02   -0.98264E-03 10536   0.117E+00    0.444E-01
DAV:  15    -0.226390785312E+03   -0.26061E-02   -0.11250E-02 10856   0.228E+00    0.299E-01
DAV:  16    -0.226391147450E+03   -0.36214E-03   -0.35336E-03 10816   0.779E-01    0.148E-01
DAV:  17    -0.226391279822E+03   -0.13237E-03   -0.12542E-03  9856   0.930E-01    0.602E-02
DAV:  18    -0.226391351484E+03   -0.71662E-04   -0.44948E-04  9264   0.103E-01    0.473E-02
DAV:  19    -0.226391387564E+03   -0.36079E-04   -0.48126E-05  6392   0.187E-01    0.187E-02
DAV:  20    -0.226391395661E+03   -0.80967E-05   -0.19247E-05  4144   0.641E-02
   1 F= -.22639140E+03 E0= -.22639140E+03  d E =-.408748E-24  mag=     5.9998

CoCuPCl8, as DFT relaxed it:
P1; a 6.677, b 9.081, c 9.379, α 79.4, β 82.1, γ 88.8
Co 0.618 0.337 0.465
Co 0.850 0.703 0.604
Cu 0.344 0.642 0.546
Cu 0.114 0.332 0.428
P 0.828 0.299 0.025
P 0.216 0.819 0.003
Cl 0.866 0.163 0.524
Cl 0.656 0.169 0.203
Cl 0.133 0.831 0.476
Cl 0.236 0.614 0.969
Cl 0.349 0.170 0.517
Cl 0.748 0.764 0.820
Cl 0.620 0.793 0.451
Cl 0.960 0.845 0.122
Cl 0.375 0.493 0.322
Cl 0.119 0.236 0.069
Cl 0.554 0.468 0.659
Cl 0.242 0.956 0.816
Cl 0.063 0.497 0.658
Cl 0.794 0.170 0.873
Cl 0.884 0.480 0.312
Cl 0.428 0.861 0.113
Co has 4 or 5 Cl at 2.21–2.50 Å; Cu has 4 or 5 Cl at 2.26–2.68 Å; P has 3 or 4 Cl at 1.94–2.09 Å.

The relaxation of CoCuPCl8 on the coarser k-mesh, printed by the script:
step   energy/eV  volume/Å³  force/(eV/Å)  pressure/GPa  cycles
   1  -177.31653     555.54        0.3188         0.162       5
   2  -177.30531    566.713        0.3197        -0.084      29
   3  -177.34285    548.362        0.3247         0.224      31
   4  -177.35379    554.033         0.176        -0.001      21
   5  -177.36336    553.728        0.0361         0.039      28

VASP's OSZICAR for CoCuPCl8, on the final 4×3×3 k-mesh:
       N       E                     dE             d eps       ncg     rms          rms(c)
DAV:   1     0.186991044053E+04    0.18699E+04   -0.89749E+04 16416   0.196E+03
DAV:   2     0.101542560356E+03   -0.17684E+04   -0.16578E+04 15568   0.683E+02
DAV:   3    -0.214762390131E+03   -0.31630E+03   -0.30502E+03 17364   0.308E+02
DAV:   4    -0.243990078708E+03   -0.29228E+02   -0.28574E+02 17552   0.993E+01
DAV:   5    -0.246156417359E+03   -0.21663E+01   -0.21006E+01 17344   0.274E+01
DAV:   6    -0.246441925045E+03   -0.28551E+00   -0.27865E+00 17520   0.903E+00    0.390E+01
DAV:   7    -0.180471400279E+03    0.65971E+02   -0.99950E+01 16544   0.209E+02    0.523E+01
DAV:   8    -0.179248459686E+03    0.12229E+01   -0.32915E+01 17080   0.159E+02    0.307E+01
DAV:   9    -0.178408611197E+03    0.83985E+00   -0.24645E+01 17000   0.664E+01    0.295E+01
DAV:  10    -0.176497878089E+03    0.19107E+01   -0.47550E+00 16128   0.533E+01    0.185E+01
DAV:  11    -0.177520359339E+03   -0.10225E+01   -0.14364E+01 16528   0.442E+01    0.217E+01
DAV:  12    -0.177587039571E+03   -0.66680E-01   -0.42179E+00 16648   0.291E+01    0.186E+01
DAV:  13    -0.177060075534E+03    0.52696E+00   -0.21643E+00 17220   0.241E+01    0.158E+01
DAV:  14    -0.176893868925E+03    0.16621E+00   -0.32280E+00 16400   0.382E+01    0.816E+00
DAV:  15    -0.177000626141E+03   -0.10676E+00   -0.82536E-01 16828   0.919E+00    0.713E+00
DAV:  16    -0.177047565795E+03   -0.46940E-01   -0.47668E-02 17256   0.209E+00    0.695E+00
DAV:  17    -0.177309409448E+03   -0.26184E+00   -0.50505E-01 16984   0.147E+01    0.438E+00
DAV:  18    -0.177237126440E+03    0.72283E-01   -0.48617E-01 17544   0.179E+01    0.355E+00
DAV:  19    -0.177322611386E+03   -0.85485E-01   -0.25822E-01 17248   0.139E+01    0.226E+00
DAV:  20    -0.177351735817E+03   -0.29124E-01   -0.78356E-02 16992   0.367E+00    0.173E+00
DAV:  21    -0.177361900704E+03   -0.10165E-01   -0.50427E-02 17472   0.456E+00    0.118E+00
DAV:  22    -0.177368451411E+03   -0.65507E-02   -0.39958E-02 17400   0.361E+00    0.857E-01
DAV:  23    -0.177372338899E+03   -0.38875E-02   -0.28526E-02 17248   0.403E+00    0.749E-01
DAV:  24    -0.177374739226E+03   -0.24003E-02   -0.26701E-02 16784   0.336E+00    0.519E-01
DAV:  25    -0.177376656328E+03   -0.19171E-02   -0.92099E-03 17440   0.194E+00    0.334E-01
DAV:  26    -0.177377151935E+03   -0.49561E-03   -0.27394E-03 17184   0.101E+00    0.232E-01
DAV:  27    -0.177377835039E+03   -0.68310E-03   -0.31785E-03 17040   0.104E+00    0.143E-01
DAV:  28    -0.177378266528E+03   -0.43149E-03   -0.15561E-03 16528   0.596E-01    0.103E-01
DAV:  29    -0.177378541788E+03   -0.27526E-03   -0.75367E-04 13392   0.438E-01    0.810E-02
DAV:  30    -0.177378753694E+03   -0.21191E-03   -0.15573E-03 14328   0.639E-01    0.607E-02
DAV:  31    -0.177378879189E+03   -0.12549E-03   -0.69129E-04 12800   0.395E-01    0.522E-02
DAV:  32    -0.177378952972E+03   -0.73783E-04   -0.17158E-04  9992   0.235E-01    0.342E-02
DAV:  33    -0.177378988806E+03   -0.35833E-04   -0.28754E-04 10192   0.285E-01    0.236E-02
DAV:  34    -0.177379006821E+03   -0.18015E-04   -0.20152E-04  9432   0.212E-01    0.173E-02
DAV:  35    -0.177379021531E+03   -0.14710E-04   -0.65152E-05  8664   0.743E-02    0.133E-02
DAV:  36    -0.177379023862E+03   -0.23306E-05   -0.11182E-05  5968   0.624E-02
   1 F= -.17737902E+03 E0= -.17737902E+03  d E =-.177388E-22  mag=     8.0006

PCl5, as DFT relaxed it:
C2/m; a 14.670, b 8.249, c 8.752, α 90.0, β 122.8, γ 90.0
P 4i 0.263 0.000 0.281
P 2b 0.000 0.500 0.000
Cl 4i 0.336 0.000 0.937
Cl 8j 0.457 0.816 0.798
Cl 4i 0.142 0.000 0.027
Cl 8j 0.352 0.806 0.334
Cl 4i 0.297 0.500 0.566
Cl 2c 0.000 0.000 0.500
P has 4 or 6 Cl at 1.96–2.16 Å.

The relaxation of PCl5 on the coarser k-mesh, printed by the script:
step   energy/eV  volume/Å³  force/(eV/Å)  pressure/GPa  cycles
   1  -127.12993    475.069        0.0712        -0.755       7
   2   -127.1684    465.622        0.0705        -0.543       9
   3    -127.202     452.45         0.034        -0.172       9
   4  -127.20745    443.799        0.0059         0.132       9
   5  -127.20777    445.306        0.0059         0.086      11

VASP's OSZICAR for PCl5, on the final 4×4×3 k-mesh:
       N       E                     dE             d eps       ncg     rms          rms(c)
DAV:   1    -0.127220646046E+03   -0.12722E+03   -0.34770E+00  4624   0.862E+00    0.369E+00
DAV:   2    -0.127206307880E+03    0.14338E-01   -0.13066E-01  5096   0.142E+00    0.215E+00
DAV:   3    -0.127208154533E+03   -0.18467E-02   -0.38852E-02  5504   0.643E-01    0.632E-01
DAV:   4    -0.127208484201E+03   -0.32967E-03   -0.51345E-03  5128   0.228E-01    0.202E-01
DAV:   5    -0.127208541093E+03   -0.56893E-04   -0.52787E-04  5696   0.713E-02    0.918E-02
DAV:   6    -0.127208553133E+03   -0.12039E-04   -0.77324E-05  5304   0.265E-02    0.197E-02
DAV:   7    -0.127208556414E+03   -0.32813E-05   -0.54588E-06  3264   0.880E-03
   1 F= -.12720856E+03 E0= -.12720856E+03  d E =-.701890E-14

Al2CoCl8, as DFT relaxed it:
C2/c; a 16.778, b 7.461, c 11.524, α 90.0, β 131.2, γ 90.0
Al 8f 0.088 0.748 0.534
Co 4e 0.000 0.993 0.750
Cl 8f 0.166 0.514 0.555
Cl 8f 0.155 0.992 0.524
Cl 8f 0.086 0.755 0.719
Cl 8f 0.930 0.769 0.310
Al has 4 Cl at 2.09–2.17 Å; Co has 6 Cl at 2.43–2.46 Å.

The relaxation of Al2CoCl8 on the coarser k-mesh, printed by the script:
step   energy/eV  volume/Å³  force/(eV/Å)  pressure/GPa  cycles
   1  -181.02806    684.954        0.1008        -0.497      29
   2  -181.09007     671.33         0.108        -0.452      14
   3  -181.19977     648.11        0.1208        -0.403      20
   4  -181.30754    625.694        0.1488        -0.305      19
   5  -181.41781    602.006        0.1785        -0.172      20
   6  -181.51604    578.324        0.1867        -0.017      19
   7  -181.57804    558.527        0.1513         0.094      13
   8  -181.60594    537.966        0.0646         0.231      20
   9  -181.60679    541.889        0.0321         0.146      11
  10  -181.60675    542.922        0.0153         0.106      11

VASP's OSZICAR for Al2CoCl8, on the final 4×3×3 k-mesh:
       N       E                     dE             d eps       ncg     rms          rms(c)
DAV:   1     0.141018000474E+04    0.14102E+04   -0.80506E+04 16000   0.181E+03
DAV:   2     0.276039773834E+01   -0.14074E+04   -0.13166E+04 14544   0.633E+02
DAV:   3    -0.220343109901E+03   -0.22310E+03   -0.22040E+03 16104   0.263E+02
DAV:   4    -0.233367483565E+03   -0.13024E+02   -0.12743E+02 14640   0.594E+01
DAV:   5    -0.234079933184E+03   -0.71245E+00   -0.69039E+00 15944   0.190E+01
DAV:   6    -0.234144362719E+03   -0.64430E-01   -0.61676E-01 13832   0.276E+00    0.380E+01
DAV:   7    -0.179132607205E+03    0.55012E+02   -0.14297E+02 15296   0.181E+02    0.224E+01
DAV:   8    -0.180369641036E+03   -0.12370E+01   -0.11605E+01 15512   0.846E+01    0.142E+01
DAV:   9    -0.181149989716E+03   -0.78035E+00   -0.35530E+00 15240   0.580E+01    0.775E+00
DAV:  10    -0.181352677337E+03   -0.20269E+00   -0.13493E+00 15312   0.182E+01    0.454E+00
DAV:  11    -0.181564744651E+03   -0.21207E+00   -0.56933E-01 16016   0.229E+01    0.186E+00
DAV:  12    -0.181594665724E+03   -0.29921E-01   -0.13496E-01 15040   0.408E+00    0.140E+00
DAV:  13    -0.181598703388E+03   -0.40377E-02   -0.77717E-02 15704   0.821E+00    0.812E-01
DAV:  14    -0.181602197821E+03   -0.34944E-02   -0.27537E-02 15576   0.267E+00    0.575E-01
DAV:  15    -0.181604269279E+03   -0.20715E-02   -0.23754E-02 15408   0.513E+00    0.374E-01
DAV:  16    -0.181606408759E+03   -0.21395E-02   -0.15208E-02 15760   0.211E+00    0.256E-01
DAV:  17    -0.181607478622E+03   -0.10699E-02   -0.48978E-03 15600   0.177E+00    0.184E-01
DAV:  18    -0.181608682057E+03   -0.12034E-02   -0.73770E-03 15032   0.111E+00    0.143E-01
DAV:  19    -0.181609665282E+03   -0.98322E-03   -0.13173E-02 14816   0.140E+00    0.105E-01
DAV:  20    -0.181610380667E+03   -0.71538E-03   -0.77493E-03 13432   0.901E-01    0.812E-02
DAV:  21    -0.181610746023E+03   -0.36536E-03   -0.60860E-03 13896   0.930E-01    0.674E-02
DAV:  22    -0.181610966354E+03   -0.22033E-03   -0.11343E-03 11520   0.389E-01    0.517E-02
DAV:  23    -0.181610981911E+03   -0.15556E-04   -0.87512E-03 13496   0.109E+00    0.352E-02
DAV:  24    -0.181611097893E+03   -0.11598E-03   -0.13451E-03 11792   0.440E-01    0.191E-02
DAV:  25    -0.181611152834E+03   -0.54941E-04   -0.78462E-05  9224   0.722E-02    0.974E-03
DAV:  26    -0.181611160219E+03   -0.73848E-05   -0.13955E-05  5976   0.640E-02    0.486E-03
DAV:  27    -0.181611161396E+03   -0.11773E-05   -0.38026E-06  5328   0.482E-02
   1 F= -.18161116E+03 E0= -.18161116E+03  d E =-.383481E-32  mag=     6.0001

Al2CuCl8, as DFT relaxed it:
P21/c; a 6.387, b 7.298, c 11.980, α 90.0, β 93.4, γ 90.0
Al 4e 0.188 0.736 0.187
Cu 2a 0.000 0.500 0.500
Cl 4e 0.873 0.738 0.603
Cl 4e 0.305 0.991 0.113
Cl 4e 0.831 0.268 0.138
Cl 4e 0.353 0.507 0.136
Al has 4 Cl at 2.09–2.20 Å; Cu has 4 Cl at 2.31 Å.

The relaxation of Al2CuCl8 on the coarser k-mesh, printed by the script:
step   energy/eV  volume/Å³  force/(eV/Å)  pressure/GPa  cycles
   1  -172.77557    648.635        0.1083        -0.922      21
   2   -172.8421    635.741        0.0997        -0.849      14
   3  -172.92685    618.145        0.0863        -0.755      13
   4  -172.99785    601.486        0.0705        -0.622      13
   5  -173.06151    582.792        0.0515        -0.445      14
   6      -173.1    562.274        0.0439        -0.101      12
   7  -173.10432    557.375        0.0248          0.01      13

VASP's OSZICAR for Al2CuCl8, on the final 4×3×2 k-mesh:
       N       E                     dE             d eps       ncg     rms          rms(c)
DAV:   1     0.100958613460E+04    0.10096E+04   -0.68502E+04  5024   0.145E+03
DAV:   2    -0.851241715490E+02   -0.10947E+04   -0.10133E+04  6848   0.304E+02
DAV:   3    -0.205851831386E+03   -0.12073E+03   -0.11853E+03  6072   0.103E+02
DAV:   4    -0.213681497565E+03   -0.78297E+01   -0.77991E+01  7728   0.380E+01
DAV:   5    -0.213826264458E+03   -0.14477E+00   -0.14454E+00  6712   0.517E+00
DAV:   6    -0.213836055314E+03   -0.97909E-02   -0.97883E-02  8232   0.122E+00    0.204E+01
DAV:   7    -0.173618127898E+03    0.40218E+02   -0.39556E+01  7192   0.380E+01    0.221E+01
DAV:   8    -0.173486831901E+03    0.13130E+00   -0.22330E+00  6240   0.625E+00    0.184E+01
DAV:   9    -0.173023489229E+03    0.46334E+00   -0.20915E+00  6528   0.902E+00    0.696E+00
DAV:  10    -0.173067773298E+03   -0.44284E-01   -0.10919E+00  8188   0.648E+00    0.305E+00
DAV:  11    -0.173117372454E+03   -0.49599E-01   -0.17756E-01  7972   0.281E+00    0.182E+00
DAV:  12    -0.173109156216E+03    0.82162E-02   -0.42408E-02  7100   0.350E+00    0.121E+00
DAV:  13    -0.173116550524E+03   -0.73943E-02   -0.52137E-02  6900   0.106E+00    0.531E-01
DAV:  14    -0.173114246997E+03    0.23035E-02   -0.90326E-03  7204   0.166E+00    0.222E-01
DAV:  15    -0.173114695972E+03   -0.44898E-03   -0.29390E-03  5920   0.200E-01    0.111E-01
DAV:  16    -0.173114965540E+03   -0.26957E-03   -0.37321E-04  6672   0.115E-01    0.535E-02
DAV:  17    -0.173115032069E+03   -0.66529E-04   -0.20332E-04  7448   0.739E-02    0.260E-02
DAV:  18    -0.173115040379E+03   -0.83099E-05   -0.20085E-05  4480   0.201E-02    0.186E-02
DAV:  19    -0.173115043022E+03   -0.26431E-05   -0.16594E-05  4336   0.240E-02
   1 F= -.17311504E+03 E0= -.17311504E+03  d E =-.274871E-13  mag=     2.0000
